# A search for the full decomposition for S9: Ra2HoIn2I13

Its self-consistent runs, the preliminary ones and those for corrections included. Energies and band edges depend on the cutoff and k-points, and different programs and functionals share no zero
| Program | Functional | Cutoff (eV) | Cell | Å³/atom | k-points | Energy (eV) | Pressure (GPa) | Largest force (eV/Å) |
| --- | --- | --- | --- | --- | --- | --- | --- | --- |
| VASP | r2scan+rvv10 (spin, 4f in the core) | 500 | Ho2I6 | 47.050 | 4 | −224.04359 |  | 0.0555 |
| VASP | r2scan+rvv10 (4f in the core) | 600 | Ho2I6 | 41.946 | 4 | −224.14514 | 0.015 | 0.0027 |
| VASP | r2scan+rvv10 (4f in the core) | 600 | Ho2I6 | 41.854 | 4 | −224.18281 | 0.009 | 0.0029 |
| VASP | r2scan+rvv10 (4f in the core) | 600 | Ho2I6 | 41.854 | 14 | −224.18326 | 0.004 | 0.0034 |
| VASP | r2scan+rvv10 (spin) | 500 | In2I6 | 41.817 | 10 | −195.37711 |  | 0.0607 |
| VASP | r2scan+rvv10 | 600 | In2I6 | 39.793 | 6 | −195.40604 | 0.001 | 0.0163 |
| VASP | r2scan+rvv10 | 600 | In2I6 | 39.793 | 24 | −195.42696 | −0.045 | 0.0297 |
| VASP | r2scan+rvv10 (spin) | 500 | Ra4I8 | 45.977 | 6 | −475.64024 |  | 0.1343 |
| VASP | r2scan+rvv10 | 600 | Ra4I8 | 44.560 | 5 | −475.71746 | 0.016 | 0.0119 |
| VASP | r2scan+rvv10 | 600 | Ra4I8 | 44.560 | 16 | −475.74414 | −0.025 | 0.0195 |
| VASP | r2scan+rvv10 (spin) | 500 | Ra1I8In2 | 57.382 | 4 | −313.45057 |  | 0.1263 |
| VASP | r2scan+rvv10 | 600 | Ra1I8In2 | 47.388 | 4 | −313.82586 | 0.010 | 0.0277 |
| VASP | r2scan+rvv10 | 600 | Ra1I8In2 | 47.654 | 4 | −313.80471 | −0.018 | 0.0197 |
| VASP | r2scan+rvv10 | 600 | Ra1I8In2 | 47.654 | 16 | −313.83330 | −0.040 | 0.0415 |
| VASP | r2scan+rvv10 (spin, 4f in the core) | 500 | Ho24In16 | 28.316 | 4 | −1161.38951 |  | 0.1263 |
| VASP | r2scan+rvv10 (spin, 4f in the core) | 600 | Ho24In16 | 27.509 | 4 | −1161.61965 | 0.016 | 0.0076 |
| VASP | r2scan+rvv10 (4f in the core) | 500 | Ho24In16 | 27.509 | 6 | −1161.59651 |  | 0.0337 |
| VASP | r2scan+rvv10 (spin, 4f in the core) | 500 | Ho24In16 | 27.509 | 6 | −1161.68421 |  | 0.0428 |
| VASP | r2scan+rvv10 (spin, 4f in the core) | 600 | Ho24In16 | 27.509 | 12 | −1161.69046 | 0.057 | 0.0446 |
| VASP | r2scan+rvv10 (spin) | 500 | Ra4In4 | 40.815 | 5 | −348.79698 |  | 0.0767 |
| VASP | r2scan+rvv10 | 600 | Ra4In4 | 39.541 | 6 | −348.85555 | 0.041 | 0.0179 |
| VASP | r2scan+rvv10 | 600 | Ra4In4 | 39.686 | 6 | −348.85469 | −0.029 | 0.0307 |
| VASP | r2scan+rvv10 | 600 | Ra4In4 | 39.686 | 27 | −348.79416 | 0.019 | 0.0863 |
| VASP | r2scan+rvv10 (spin) | 500 | Ra10In6 | 49.074 | 3 | −779.66735 |  | 0.1087 |
| VASP | r2scan+rvv10 (spin) | 600 | Ra10In6 | 48.743 | 5 | −779.63355 | 0.005 | 0.0120 |
| VASP | r2scan+rvv10 | 500 | Ra10In6 | 48.743 | 8 | −779.50116 |  | 0.1411 |
| VASP | r2scan+rvv10 (spin) | 500 | Ra10In6 | 48.743 | 8 | −779.73662 |  | 0.0423 |
| VASP | r2scan+rvv10 (spin) | 500 | Ra10In6 | 48.743 | 8 | −779.50090 |  | 0.1416 |
| VASP | r2scan+rvv10 (spin) | 500 | Ra20In12 | 48.743 | 6 | −1559.18235 |  | 0.0539 |
| VASP | r2scan+rvv10 (spin) | 600 | Ra10In6 | 48.743 | 12 | −779.71897 | −0.010 | 0.0405 |
| VASP | r2scan+rvv10 (spin) | 500 | Ra8In4 | 48.120 | 6 | −605.26659 |  | 0.0865 |
| VASP | r2scan+rvv10 (spin) | 600 | Ra8In4 | 48.729 | 8 | −605.28688 | 0.022 | 0.0161 |
| VASP | r2scan+rvv10 | 500 | Ra8In4 | 48.729 | 16 | −605.24306 |  | 0.0335 |
| VASP | r2scan+rvv10 (spin) | 500 | Ra8In4 | 48.729 | 16 | −605.30072 |  | 0.0301 |
| VASP | r2scan+rvv10 (spin) | 500 | Ra8In4 | 48.729 | 16 | −605.24349 |  | 0.0352 |
| VASP | r2scan+rvv10 (spin) | 500 | Ra8In4 | 48.729 | 16 | −605.26361 |  | 0.0476 |
| VASP | r2scan+rvv10 (spin) | 500 | Ra16In8 | 48.729 | 11 | −1210.43822 |  | 0.0427 |
| VASP | r2scan+rvv10 (spin) | 500 | Ra8In4 | 48.729 | 16 | −605.30267 |  | 0.0346 |
| VASP | r2scan+rvv10 (spin) | 500 | Ra8In4 | 48.729 | 16 | −605.25581 |  | 0.0312 |
| VASP | r2scan+rvv10 (spin) | 600 | Ra8In4 | 48.729 | 24 | −605.28052 | −0.011 | 0.0306 |
| VASP | r2scan+rvv10 (spin) | 500 | Ra2In4 | 34.439 | 8 | −220.41005 |  | 0.1528 |
| VASP | r2scan+rvv10 | 600 | Ra2In4 | 33.968 | 12 | −220.41393 | −0.037 | 0.0135 |
| VASP | r2scan+rvv10 | 600 | Ra2In4 | 33.968 | 51 | −220.43784 | −0.192 | 0.0404 |
| VASP | r2scan+rvv10 (spin) | 500 | Ra22In14 | 49.028 | 2 | −1733.49415 |  | 0.1989 |
| VASP | r2scan+rvv10 (spin) | 600 | Ra22In14 | 47.871 | 3 | −1733.73159 | 0.021 | 0.0076 |
| VASP | r2scan+rvv10 | 500 | Ra22In14 | 47.871 | 3 | −1733.54056 |  | 0.0640 |
| VASP | r2scan+rvv10 (spin) | 500 | Ra22In14 | 47.871 | 3 | −1733.63775 |  | 0.0118 |
| VASP | r2scan+rvv10 (spin) | 500 | Ra22In14 | 47.871 | 4 | −1733.57339 |  | 0.0448 |
| VASP | r2scan+rvv10 (spin) | 500 | Ra22In14 | 47.871 | 5 | −1733.63767 |  | 0.0126 |
| VASP | r2scan+rvv10 (spin) | 600 | Ra22In14 | 47.871 | 4 | −1733.59745 | 0.054 | 0.0211 |
| VASP | r2scan+rvv10 (spin) | 500 | Ra5In6 | 39.433 | 6 | −458.61979 |  | 0.2610 |
| VASP | r2scan+rvv10 (spin) | 600 | Ra5In6 | 38.946 | 8 | −458.80632 | 0.025 | 0.0389 |
| VASP | r2scan+rvv10 | 500 | Ra5In6 | 38.946 | 10 | −458.75468 |  | 0.0717 |
| VASP | r2scan+rvv10 (spin) | 500 | Ra5In6 | 38.946 | 10 | −458.75462 |  | 0.0814 |
| VASP | r2scan+rvv10 | 600 | Ra5In6 | 38.946 | 21 | −458.76029 | −0.036 | 0.0593 |
| VASP | r2scan+rvv10 (spin) | 500 | Ra5In4 | 46.644 | 6 | −412.64951 |  | 0.1544 |
| VASP | r2scan+rvv10 (spin) | 600 | Ra5In4 | 43.919 | 9 | −412.78111 | 0.031 | 0.0112 |
| VASP | r2scan+rvv10 (spin) | 600 | Ra5In4 | 43.899 | 9 | −412.78038 | 0.019 | 0.0191 |
| VASP | r2scan+rvv10 | 600 | Ra5In4 | 43.936 | 9 | −412.77537 | 0.069 | 0.0166 |
| VASP | r2scan+rvv10 | 600 | Ra5In4 | 43.936 | 43 | −412.76645 | −0.069 | 0.0604 |
| VASP | r2scan+rvv10 (spin) | 500 | Ra10In4 | 50.564 | 4 | −733.34419 |  | 0.1070 |
| VASP | r2scan+rvv10 | 600 | Ra10In4 | 49.597 | 6 | −733.46728 | −0.034 | 0.0059 |
| VASP | r2scan+rvv10 | 600 | Ra10In4 | 49.597 | 18 | −733.47148 | −0.140 | 0.0178 |
| VASP | r2scan+rvv10 (spin, 4f in the core) | 500 | Ho1In1 | 25.770 | 10 | −56.03793 |  | 0.0000 |
| VASP | r2scan+rvv10 (4f in the core) | 600 | Ho1In1 | 25.452 | 28 | −56.05705 | −0.007 | 0.0000 |
| VASP | r2scan+rvv10 (spin, 4f in the core) | 500 | Ho1In1 | 25.452 | 44 | −56.04736 |  | 0.0000 |
| VASP | r2scan+rvv10 (4f in the core) | 500 | Ho1In1 | 25.452 | 44 | −56.04736 |  | 0.0000 |
| VASP | r2scan+rvv10 (4f in the core) | 600 | Ho1In1 | 25.452 | 91 | −56.05717 | 0.076 | 0.0000 |
| VASP | r2scan+rvv10 (spin) | 500 | Ra3In4 | 41.662 | 8 | −284.30831 |  | 0.1099 |
| VASP | r2scan+rvv10 (spin) | 600 | Ra3In4 | 41.390 | 9 | −284.37128 | 0.017 | 0.0006 |
| VASP | r2scan+rvv10 | 500 | Ra3In4 | 41.390 | 21 | −284.34626 |  | 0.2135 |
| VASP | r2scan+rvv10 (spin) | 500 | Ra3In4 | 41.390 | 21 | −284.34819 |  | 0.1807 |
| VASP | r2scan+rvv10 (spin) | 600 | Ra3In4 | 41.390 | 40 | −284.34946 | 0.023 | 0.1580 |
| VASP | r2scan+rvv10 (spin) | 600 | Ra3In4 | 41.429 | 40 | −284.37326 | −0.041 | 0.0117 |
| VASP | r2scan+rvv10 (spin) | 500 | Ra6In2 | 55.803 | 6 | −430.71917 |  | 0.0475 |
| VASP | r2scan+rvv10 (spin) | 600 | Ra6In2 | 51.975 | 9 | −430.89767 | −0.002 | 0.0059 |
| VASP | r2scan+rvv10 (spin) | 600 | Ra6In2 | 51.977 | 9 | −430.89758 | −0.003 | 0.0076 |
| VASP | r2scan+rvv10 (spin) | 600 | Ra6In2 | 51.940 | 9 | −430.89750 | 0.008 | 0.0037 |
| VASP | r2scan+rvv10 | 500 | Ra6In2 | 51.940 | 16 | −430.90861 |  | 0.0136 |
| VASP | r2scan+rvv10 (spin) | 500 | Ra6In2 | 51.940 | 16 | −430.90861 |  | 0.0118 |
| VASP | r2scan+rvv10 (spin) | 500 | Ra6In2 | 51.940 | 16 | −430.90861 |  | 0.0116 |
| VASP | r2scan+rvv10 (spin) | 600 | Ra6In2 | 51.940 | 20 | −430.90692 | −0.000 | 0.0071 |
| VASP | r2scan+rvv10 (spin) | 600 | Ra6In2 | 51.940 | 20 | −430.90692 | −0.000 | 0.0060 |
| VASP | r2scan+rvv10 (spin) | 500 | In6Ra4 | 38.154 | 6 | −394.24998 |  | 0.1638 |
| VASP | r2scan+rvv10 | 600 | In6Ra4 | 37.429 | 10 | −394.23241 | −0.045 | 0.0101 |
| VASP | r2scan+rvv10 | 600 | In6Ra4 | 37.429 | 30 | −394.24661 | −0.068 | 0.0665 |
| VASP | r2scan+rvv10 (spin) | 500 | Ra9In4 | 50.090 | 6 | −669.20595 |  | 0.1537 |
| VASP | r2scan+rvv10 (spin) | 600 | Ra9In4 | 47.520 | 8 | −669.23127 | −0.006 | 0.0080 |
| VASP | r2scan+rvv10 (spin) | 600 | Ra9In4 | 49.333 | 8 | −669.27236 | −0.011 | 0.0020 |
| VASP | r2scan+rvv10 | 500 | Ra9In4 | 49.333 | 9 | −669.24379 |  | 0.0417 |
| VASP | r2scan+rvv10 (spin) | 500 | Ra9In4 | 49.333 | 9 | −669.24344 |  | 0.0361 |
| VASP | r2scan+rvv10 (spin) | 600 | Ra9In4 | 49.333 | 15 | −669.25566 | −0.033 | 0.0214 |
| VASP | r2scan+rvv10 (spin) | 500 | Ra5In1 | 66.591 | 7 | −343.25744 |  | 0.2352 |
| VASP | r2scan+rvv10 (spin) | 600 | Ra5In1 | 60.874 | 9 | −343.34229 | −0.004 | 0.0050 |
| VASP | r2scan+rvv10 | 500 | Ra5In1 | 60.874 | 25 | −343.31065 |  | 0.0710 |
| VASP | r2scan+rvv10 (spin) | 500 | Ra5In1 | 60.874 | 25 | −343.34099 |  | 0.0571 |
| VASP | r2scan+rvv10 (spin) | 600 | Ra5In1 | 60.874 | 43 | −343.33607 | 0.018 | 0.0480 |
| VASP | r2scan+rvv10 (spin) | 500 | Ra4In4 | 40.906 | 7 | −348.43771 |  | 0.1106 |
| VASP | r2scan+rvv10 (spin) | 600 | Ra4In4 | 39.154 | 8 | −348.67718 | −0.011 | 0.0106 |
| VASP | r2scan+rvv10 (spin) | 600 | Ra4In4 | 39.130 | 8 | −348.67720 | 0.012 | 0.0140 |
| VASP | r2scan+rvv10 | 600 | Ra4In4 | 39.186 | 8 | −348.67757 | 0.054 | 0.0026 |
| VASP | r2scan+rvv10 | 600 | Ra4In4 | 39.186 | 36 | −348.72400 | −0.027 | 0.0674 |
| VASP | r2scan+rvv10 (spin) | 500 | Ra8In1 | 63.610 | 6 | −535.15322 |  | 0.1907 |
| VASP | r2scan+rvv10 (spin) | 600 | Ra8In1 | 62.019 | 6 | −535.23995 | −0.013 | 0.0048 |
| VASP | r2scan+rvv10 (spin) | 600 | Ra8In1 | 61.883 | 6 | −535.24040 | 0.011 | 0.0022 |
| VASP | r2scan+rvv10 | 600 | Ra8In1 | 61.886 | 6 | −535.24020 | 0.008 | 0.0020 |
| VASP | r2scan+rvv10 | 600 | Ra8In1 | 61.886 | 15 | −535.12900 | 0.045 | 0.0364 |
| VASP | r2scan+rvv10 (spin) | 500 | Ra8In10 | 39.063 | 3 | −743.07394 |  | 0.2392 |
| VASP | r2scan+rvv10 (spin) | 600 | Ra8In10 | 38.880 | 8 | −743.26457 | −0.060 | 0.0013 |
| VASP | r2scan+rvv10 | 500 | Ra8In10 | 38.880 | 10 | −743.08216 |  | 0.0838 |
| VASP | r2scan+rvv10 (spin) | 500 | Ra8In10 | 38.880 | 10 | −743.18600 |  | 0.0636 |
| VASP | r2scan+rvv10 (spin) | 600 | Ra8In10 | 38.880 | 14 | −743.17409 | −0.152 | 0.0413 |
| VASP | r2scan+rvv10 (spin) | 500 | Ra3In2 | 52.129 | 6 | −238.11520 |  | 0.1952 |
| VASP | r2scan+rvv10 | 600 | Ra3In2 | 47.211 | 10 | −238.34121 | 0.024 | 0.0116 |
| VASP | r2scan+rvv10 | 600 | Ra3In2 | 47.211 | 30 | −238.35200 | −0.017 | 0.0388 |
| VASP | r2scan+rvv10 (spin) | 500 | Ra8In6 | 45.916 | 6 | −650.34147 |  | 0.1719 |
| VASP | r2scan+rvv10 | 600 | Ra8In6 | 43.453 | 6 | −650.52598 | −0.050 | 0.0133 |
| VASP | r2scan+rvv10 | 600 | Ra8In6 | 43.453 | 22 | −650.53370 | −0.109 | 0.0314 |
| VASP | r2scan+rvv10 (spin) | 500 | Ra6In3 | 49.531 | 6 | −453.75248 |  | 0.0256 |
| VASP | r2scan+rvv10 (spin) | 600 | Ra6In3 | 49.590 | 9 | −453.81411 | −0.033 | 0.0015 |
| VASP | r2scan+rvv10 (spin) | 600 | Ra6In3 | 49.436 | 9 | −453.81436 | 0.013 | 0.0019 |
| VASP | r2scan+rvv10 | 500 | Ra6In3 | 49.436 | 16 | −453.75095 |  | 0.0055 |
| VASP | r2scan+rvv10 (spin) | 500 | Ra6In3 | 49.436 | 16 | −453.80026 |  | 0.0059 |
| VASP | r2scan+rvv10 (spin) | 500 | Ra6In3 | 49.436 | 16 | −453.80027 |  | 0.0061 |
| VASP | r2scan+rvv10 (spin) | 500 | Ra12In6 | 49.436 | 9 | −907.53680 |  | 0.0029 |
| VASP | r2scan+rvv10 (spin) | 500 | Ra12In6 | 49.436 | 9 | −907.52042 |  | 0.0311 |
| VASP | r2scan+rvv10 (spin) | 500 | Ra12In6 | 49.436 | 20 | −907.59336 |  | 0.0633 |
| VASP | r2scan+rvv10 (spin) | 600 | Ra12In6 | 49.528 | 6 | −907.64850 | 0.018 | 0.0206 |
| VASP | r2scan+rvv10 (spin) | 600 | Ra6In3 | 49.436 | 28 | −453.79076 | 0.040 | 0.0109 |
| VASP | r2scan+rvv10 (spin) | 600 | Ra12In6 | 49.528 | 32 | −907.62261 | −0.046 | 0.0367 |
| VASP | r2scan+rvv10 (spin) | 500 | Ra6In3 | 49.531 | 16 | −453.73670 |  | 0.0447 |
| VASP | r2scan+rvv10 (spin) | 500 | Ra6In3 | 49.531 | 16 | −453.73668 |  | 0.0433 |
| VASP | r2scan+rvv10 (spin) | 500 | Ra12In6 | 49.531 | 9 | −907.21530 |  | 0.0346 |
| VASP | r2scan+rvv10 (spin) | 500 | Ra6In5 | 45.331 | 4 | −499.49627 |  | 0.2339 |
| VASP | r2scan+rvv10 (spin) | 600 | Ra6In5 | 45.222 | 6 | −499.61625 | −0.004 | 0.0072 |
| VASP | r2scan+rvv10 | 500 | Ra6In5 | 45.222 | 15 | −499.55864 |  | 0.1004 |
| VASP | r2scan+rvv10 (spin) | 500 | Ra6In5 | 45.222 | 15 | −499.68518 |  | 0.0489 |
| VASP | r2scan+rvv10 (spin) | 500 | Ra6In5 | 45.222 | 15 | −499.68517 |  | 0.0483 |
| VASP | r2scan+rvv10 (spin) | 500 | Ra6In5 | 45.222 | 15 | −499.55857 |  | 0.1005 |
| VASP | r2scan+rvv10 (spin) | 500 | Ra6In5 | 45.222 | 15 | −499.68516 |  | 0.0478 |
| VASP | r2scan+rvv10 (spin) | 500 | Ra12In10 | 45.222 | 17 | −999.07470 |  | 0.0969 |
| VASP | r2scan+rvv10 (spin) | 500 | Ra6In5 | 45.222 | 20 | −499.68318 |  | 0.0503 |
| VASP | r2scan+rvv10 (spin) | 500 | Ra12In10 | 45.222 | 12 | −999.11674 |  | 0.1018 |
| VASP | r2scan+rvv10 (spin) | 600 | Ra6In5 | 45.222 | 26 | −499.66994 | −0.133 | 0.0500 |
| VASP | r2scan+rvv10 (spin) | 500 | Ra7In4 | 50.889 | 4 | −540.72407 |  | 0.0253 |
| VASP | r2scan+rvv10 | 600 | Ra7In4 | 48.882 | 9 | −540.74206 | −0.016 | 0.0075 |
| VASP | r2scan+rvv10 | 600 | Ra7In4 | 48.882 | 16 | −540.72641 | −0.131 | 0.0075 |
| VASP | r2scan+rvv10 (spin) | 500 | Ra7In10 | 37.646 | 4 | −679.06782 |  | 0.2520 |
| VASP | r2scan+rvv10 (spin) | 600 | Ra7In10 | 37.195 | 4 | −679.13072 | 0.036 | 0.0070 |
| VASP | r2scan+rvv10 | 500 | Ra7In10 | 37.195 | 8 | −678.99628 |  | 0.1268 |
| VASP | r2scan+rvv10 (spin) | 500 | Ra7In10 | 37.195 | 8 | −679.04184 |  | 0.0862 |
| VASP | r2scan+rvv10 (spin) | 600 | Ra7In10 | 37.195 | 14 | −679.03821 | −0.029 | 0.0643 |
